# A swap for F1-1: Mg5Sn4O2F14

Its self-consistent runs, the preliminary ones and those for corrections included. Energies and band edges depend on the cutoff and k-points, and different programs and functionals share no zero. A gap that is reported also takes in k-points off these meshes
| Program | Functional | Cutoff (eV) | Cell | Å³/atom | k-points | Energy (eV) | Band edges on its mesh (eV) | Pressure (GPa) | Largest force (eV/Å) |
| --- | --- | --- | --- | --- | --- | --- | --- | --- | --- |
| Our DFT code | r2scan+rvv10 | 500 | Mg10Sn8O4F28 | 13.688 | 10 | −92550.52662 | 6.0588 8.4725 | 0.251 | 0.1080 |
| Our DFT code | r2scan+rvv10 | 500 | Mg10Sn8O4F28 | 13.761 | 10 | −92550.53929 | 5.9992 8.3716 | 0.011 | 0.0086 |
| Our DFT code | r2scan+rvv10 | 500 | Mg10Sn8O4F28 | 13.761 | 36 | −92550.53942 | 6.0020 8.3715 | 0.011 | 0.0087 |
| Our DFT code | r2scan+rvv10 | 500 | Mg20Sn16O8F56 | 13.761 | 6 | −185100.65521 | 6.1486 8.3523 | 0.065 | 0.0220 |
| Our DFT code | r2scan+rvv10 (spin) | 500 | Mg20Sn16O8F56 | 13.761 | 6 | −185100.65521 | 6.1485 8.3523 | 0.065 | 0.0220 |
| Our DFT code | r2scan+rvv10 | 500 | Mg20Sn16O8F56 | 13.761 | 6 | −185100.57813 | 5.9917 8.3656 | 0.028 | 0.0056 |
| Our DFT code | r2scan+rvv10 (spin) | 500 | Mg20Sn16O8F56 | 13.761 | 6 | −185100.57813 | 5.9917 8.3656 | 0.028 | 0.0057 |
| Our DFT code | r2scan+rvv10 (spin) | 500 | Mg20Sn16O8F56 | 13.761 | 6 | −185100.57813 | 5.9917 8.3656 | 0.028 | 0.0056 |
| Our DFT code | r2scan+rvv10 | 500 | Mg20Sn16O8F56 | 13.761 | 6 | −185100.62740 | 6.0799 8.3377 | −0.118 | 0.0065 |
| Our DFT code | r2scan+rvv10 (spin) | 500 | Mg20Sn16O8F56 | 13.761 | 6 | −185100.62740 | 6.0799 8.3377 | −0.118 | 0.0065 |
| Our DFT code | r2scan+rvv10 | 500 | Mg10Sn8O4F28 | 13.761 | 20 | −92550.53944 | 6.0020 8.3733 | 0.011 | 0.0087 |
| Our DFT code | r2scan+rvv10 | 500 | Mg10Sn8O4F28 | 13.761 | 10 | −92550.53929 | 5.9992 8.3715 |  |  |
| Our DFT code | r2scan+rvv10 | 500 | Mg10Sn8O4F28 | 13.761 | 10 | −92550.53852 | 6.0019 8.3781 | 0.012 | 0.0092 |
| Our DFT code | r2scan+rvv10 | 500 | Mg20Sn16O8F56 | 13.761 | 10 | −185100.65749 | 6.1486 8.3453 | 0.064 | 0.0219 |
| Our DFT code | r2scan+rvv10 | 500 | Mg20Sn16O8F56 | 13.761 | 10 | −185100.62951 | 6.0799 8.3301 | −0.119 | 0.0067 |
| Our DFT code | r2scan+rvv10 | 500 | Mg20Sn16O8F56 | 13.761 | 10 | −185100.58004 | 5.9917 8.3563 | 0.028 | 0.0054 |
| Our DFT code | r2scan+rvv10 | 500 | Mg20Sn16O8F56 | 13.761 | 6 | −185101.07703 | 6.0012 8.3793 | 0.011 | 0.0107 |
| Our DFT code | r2scan+rvv10 | 500 | Sn16Mg20O8F56 | 13.761 | 6 | −185098.23534 | 5.8955 8.6198 | 0.037 | 0.0150 |
| Our DFT code | r2scan+rvv10 (spin) | 500 | Sn16Mg20O8F56 | 13.761 | 6 | −185098.23534 | 5.8955 8.6198 | 0.037 | 0.0150 |
| Our DFT code | r2scan+rvv10 | 500 | Sn16Mg20O8F56 | 13.761 | 6 | −185098.19692 | 5.9380 8.2350 | 0.353 | 0.0179 |
| Our DFT code | r2scan+rvv10 (spin) | 500 | Sn16Mg20O8F56 | 13.761 | 6 | −185098.19692 | 5.9380 8.2350 | 0.352 | 0.0179 |
| Our DFT code | r2scan+rvv10 | 500 | Sn16Mg20O8F56 | 13.761 | 10 | −185098.23483 | 5.8955 8.6381 | 0.038 | 0.0150 |
| Our DFT code | r2scan+rvv10 | 500 | Sn16Mg20O8F56 | 13.761 | 10 | −185098.19527 | 5.9459 8.2295 | 0.354 | 0.0186 |
| Our DFT code | r2scan+rvv10 | 500 | Mg20Sn16O8F56 | 13.761 | 6 | −185101.07683 | 6.0035 8.3792 | 0.010 | 0.0170 |
